# Local structure and the atoms' vibrations: VBSO3, polymorph S14

The nominal charges in VBSO3 are V +5, B +3, S -2 and O -2.

Local structure and the atoms' vibrations of polymorph S14: near contacts, from the learned potential's harmonic phonons
| Pair | Contacts in the primitive cell | Mean length (Å) | Static variance (Å²) | Thermal σ² at 20 K (Å²) | At 300 K | Range of lengths (Å) | Range of σ² at 300 K |
| --- | --- | --- | --- | --- | --- | --- | --- |
| B–O | 26 | 1.406 | 0.0043 | 0.0025 | 0.0026 | 1.346 to 1.591 | 0.0021 to 0.0054 |
| V–O from 1.62 Å | 4 | 1.634 | 0.0003 | 0.0015 | 0.0016 | 1.617 to 1.650 | 0.0015 to 0.0017 |
| V–O from 1.88 Å | 32 | 1.968 | 0.0046 | 0.0026 | 0.0034 | 1.876 to 2.132 | 0.0026 to 0.0057 |
| S–S from 1.97 Å | 4 | 1.979 | 0.0001 | 0.0018 | 0.0021 | 1.968 to 1.994 | 0.0019 to 0.0022 |
| S–S from 2.34 Å | 1 | 2.338 | 0.0000 | 0.0047 | 0.0108 | 2.338 to 2.338 | 0.0108 to 0.0108 |
| V–S | 8 | 2.396 | 0.0013 | 0.0026 | 0.0045 | 2.335 to 2.435 | 0.0037 to 0.0050 |

The atoms' vibrations in S14, where β is the reduced partition function ratio for a nominal isotope one unit heavier than the element's mean mass
| Element | Kinetic energy at 300 K (meV) | Mean force constant (N/m) | 1000 ln β per mass unit at 300 K | At 600 K |
| --- | --- | --- | --- | --- |
| B | 86.08 | 570 | 154.92 | 48.60 |
| O | 60.71 | 354 | 49.92 | 14.70 |
| S | 45.29 | 180 | 7.62 | 2.03 |
| V | 48.47 | 442 | 7.22 | 1.97 |

Limits and warnings
The motion is harmonic, so the peaks are symmetric. These values have no error bar of their own.
For these phonons DFT's structure of S14 was relaxed afresh in the learned potential, which changed it by 1.1% in volume and up to 0.51 Å in an atom's place. The phonons are those of the result, which can differ from the search's structure too.
As relaxed in the potential, S14 has only the symmetry P1 within the tolerance used, so tensors' entries that DFT's P-1 forbids, and small differences between its equal sites, shouldn't be trusted.
The potential has no spins, so magnetic order, its heat capacity and its coupling to the lattice are left out.
In S14 50% of the rms force at 600 K isn't harmonic, so its values at that temperature and above are rough.
No separate long-range electric term is added to the phonons, so the splitting of longitudinal from transverse optical modes is missing at Γ and rough near it.
Neutrons are strongly absorbed by natural B, and that absorption is left out.

Wall time and hardware
The phonons, the pair distributions and the neutron spectra together, in the learned potential, for S14 (48 atoms in the cell): 87 s on one H100 and 20 CPU cores, both shared with up to five other calculations.
